# Searches of neighbouring compositions: Si3SnHgSe9

DFT here is VASP in r²SCAN+rVV10. “The potential” is a learned interatomic potential.

SiSnHg4Se8, as DFT relaxed it:
P1; a 5.751, b 7.026, c 10.751, α 77.6, β 74.5, γ 65.9
Si 0.752 0.625 0.876
Sn 0.749 0.126 0.374
Hg 0.500 0.246 0.757
Hg 0.249 0.385 0.121
Hg 0.500 0.753 0.243
Hg 0.250 0.865 0.629
Se 0.875 0.725 0.029
Se 0.690 0.314 0.940
Se 0.331 0.438 0.342
Se 0.067 0.554 0.690
Se 0.887 0.225 0.550
Se 0.681 0.778 0.441
Se 0.379 0.905 0.843
Se 0.091 0.061 0.164
Si has 4 Se at 2.29 Å; Sn has 4 Se at 2.55–2.56 Å; Hg has 4 Se at 2.66–2.70 Å.

The relaxation of SiSnHg4Se8 on the coarser k-mesh, printed by the script:
step   energy/eV  volume/Å³  force/(eV/Å)  pressure/GPa  cycles
   1  -345.78859    365.992        0.1283         1.739      10
   2  -345.82949    373.356        0.1402         0.952      13
   3  -345.85054    378.201        0.0124         0.124      24
   4  -345.85053    379.448        0.0074        -0.028      13

VASP's OSZICAR for SiSnHg4Se8, on the final 5×4×3 k-mesh:
       N       E                     dE             d eps       ncg     rms          rms(c)
DAV:   1    -0.345890353127E+03   -0.34589E+03   -0.25648E+00  9208   0.138E+01    0.317E+00
DAV:   2    -0.345863038881E+03    0.27314E-01   -0.21855E-01 10352   0.385E+00    0.182E+00
DAV:   3    -0.345865196147E+03   -0.21573E-02   -0.43259E-02  9744   0.130E+00    0.682E-01
DAV:   4    -0.345865824761E+03   -0.62861E-03   -0.40304E-03 10572   0.645E-01    0.377E-01
DAV:   5    -0.345865884057E+03   -0.59296E-04   -0.89516E-04  8196   0.133E-01    0.131E-01
DAV:   6    -0.345865792782E+03    0.91275E-04   -0.29955E-04 10276   0.164E-01    0.468E-02
DAV:   7    -0.345865778721E+03    0.14062E-04   -0.41892E-05  6860   0.397E-02    0.271E-02
DAV:   8    -0.345865767722E+03    0.10998E-04   -0.38088E-06  4028   0.288E-02    0.104E-02
DAV:   9    -0.345865761788E+03    0.59340E-05   -0.24893E-06  3792   0.304E-02    0.165E-03
DAV:  10    -0.345865760938E+03    0.85001E-06   -0.12032E-06  3852   0.216E-02
   1 F= -.34586576E+03 E0= -.34586576E+03  d E =-.102602E-29

Si2SnSe6, as DFT relaxed it:
C2; a 8.324, b 9.726, c 13.142, α 90.0, β 107.5, γ 90.0
Si 4c 0.844 0.024 0.673
Si 2b 0.500 0.522 0.500
Si 2a 0.500 0.017 0.000
Sn 4c 0.334 0.272 0.164
Se 4c 0.569 0.646 0.655
Se 4c 0.438 0.899 0.843
Se 4c 0.900 0.907 0.829
Se 4c 0.261 0.137 0.989
Se 4c 0.399 0.140 0.340
Se 4c 0.777 0.899 0.519
Si has 4 Se at 2.27–2.29 Å; Sn has 4 Se at 2.55–2.56 Å.

The relaxation of Si2SnSe6 on the coarser k-mesh, printed by the script:
step   energy/eV  volume/Å³  force/(eV/Å)  pressure/GPa  cycles
   1  -261.71989     493.38        0.1819         1.082      10
   2  -261.73965     503.29        0.1892         0.719      10
   3  -261.75833    507.328        0.0107         0.027      12

VASP's OSZICAR for Si2SnSe6, on the final 4×4×2 k-mesh:
       N       E                     dE             d eps       ncg     rms          rms(c)
DAV:   1    -0.261902941976E+03   -0.26190E+03   -0.35932E+00  3952   0.128E+01    0.365E+00
DAV:   2    -0.261758020529E+03    0.14492E+00   -0.36140E-01  4400   0.732E+00    0.231E+00
DAV:   3    -0.261760079365E+03   -0.20588E-02   -0.20807E-01  4280   0.309E+00    0.728E-01
DAV:   4    -0.261757103469E+03    0.29759E-02   -0.26757E-02  4320   0.185E+00    0.394E-01
DAV:   5    -0.261757105644E+03   -0.21752E-05   -0.24502E-03  4168   0.440E-01    0.893E-02
DAV:   6    -0.261756866374E+03    0.23927E-03   -0.51728E-04  4264   0.224E-01    0.285E-02
DAV:   7    -0.261756825854E+03    0.40519E-04   -0.12150E-04  3400   0.408E-02    0.101E-02
DAV:   8    -0.261756822808E+03    0.30468E-05   -0.41829E-06  1792   0.311E-02
   1 F= -.26175682E+03 E0= -.26175682E+03  d E =-.193032E-22

Si2SnSe5, as DFT relaxed it:
P-1; a 6.935, b 7.157, c 9.240, α 102.2, β 98.3, γ 96.8
Si 2i 0.905 0.810 0.512
Si 2i 0.732 0.363 0.222
Sn 2i 0.334 0.193 0.936
Se 2i 0.939 0.643 0.698
Se 2i 0.165 0.885 0.400
Se 2i 0.277 0.631 0.022
Se 2i 0.502 0.121 0.232
Se 2i 0.627 0.642 0.350
Si has 4 Se at 2.23–2.35 Å; Sn has 5 Se at 2.77–3.15 Å.

The relaxation of Si2SnSe5 on the coarser k-mesh, printed by the script:
step   energy/eV  volume/Å³  force/(eV/Å)  pressure/GPa  cycles
   1  -232.73286    425.186         0.168         1.022      12
   2   -232.7544     433.74        0.1615         0.579      12
   3   -232.7645    437.679        0.0188         0.026       9
   4  -232.76474    438.261        0.0162        -0.024      10

VASP's OSZICAR for Si2SnSe5, on the final 4×4×3 k-mesh:
       N       E                     dE             d eps       ncg     rms          rms(c)
DAV:   1    -0.232793077027E+03   -0.23279E+03   -0.29444E+00  6248   0.118E+01    0.318E+00
DAV:   2    -0.232758099405E+03    0.34978E-01   -0.14387E-01  6176   0.254E+00    0.212E+00
DAV:   3    -0.232769748888E+03   -0.11649E-01   -0.12209E-01  6224   0.144E+00    0.387E-01
DAV:   4    -0.232767143162E+03    0.26057E-02   -0.20789E-02  5872   0.721E-01    0.183E-01
DAV:   5    -0.232767038739E+03    0.10442E-03   -0.27996E-03  5928   0.267E-01    0.502E-02
DAV:   6    -0.232766950321E+03    0.88418E-04   -0.37137E-04  6824   0.121E-01    0.247E-02
DAV:   7    -0.232766832346E+03    0.11797E-03   -0.77866E-05  5584   0.469E-02    0.685E-03
DAV:   8    -0.232766817087E+03    0.15260E-04   -0.45103E-06  2840   0.163E-02    0.352E-03
DAV:   9    -0.232766791444E+03    0.25643E-04   -0.26703E-06  2632   0.400E-02    0.130E-03
DAV:  10    -0.232766791797E+03   -0.35271E-06   -0.14080E-06  2568   0.218E-02
   1 F= -.23276679E+03 E0= -.23276679E+03  d E =-.379072E-13

Si2SnHgSe7, as DFT relaxed it:
P-1; a 7.193, b 7.437, c 13.966, α 93.1, β 102.9, γ 118.3
Si 2i 0.635 0.139 0.442
Si 2i 0.716 0.865 0.108
Sn 2i 0.494 0.862 0.834
Hg 2i 0.972 0.972 0.353
Se 2i 0.910 0.735 0.202
Se 2i 0.288 0.259 0.046
Se 2i 0.495 0.292 0.333
Se 2i 0.374 0.750 0.132
Se 2i 0.883 0.221 0.149
Se 2i 0.426 0.782 0.411
Se 2i 0.998 0.739 0.530
Si has 4 Se at 2.27–2.31 Å; Sn has 4 Se at 2.54–2.57 Å; Hg has 2 Se at 2.49–2.52 Å.

The relaxation of Si2SnHgSe7 on the coarser k-mesh, printed by the script:
step   energy/eV  volume/Å³  force/(eV/Å)  pressure/GPa  cycles
   1  -387.94186    609.984        0.2237         1.218       9
   2  -387.97176    622.255        0.2234         0.849      15
   3  -388.00618    628.956        0.0639         0.001      15
   4  -388.00959    630.679        0.0406        -0.064      11
   5  -388.01246    629.545         0.022          0.04      14

VASP's OSZICAR for Si2SnHgSe7, on the final 4×4×2 k-mesh:
       N       E                     dE             d eps       ncg     rms          rms(c)
DAV:   1    -0.388168139542E+03   -0.38817E+03   -0.36390E+00  7232   0.125E+01    0.312E+00
DAV:   2    -0.388130527789E+03    0.37612E-01   -0.43121E-01  8784   0.552E+00    0.258E+00
DAV:   3    -0.388133130974E+03   -0.26032E-02   -0.10167E-01  8680   0.166E+00    0.104E+00
DAV:   4    -0.388133510952E+03   -0.37998E-03   -0.13630E-02  8288   0.104E+00    0.509E-01
DAV:   5    -0.388133310594E+03    0.20036E-03   -0.21503E-03  7920   0.304E-01    0.673E-02
DAV:   6    -0.388133238469E+03    0.72125E-04   -0.40431E-04  8232   0.151E-01    0.426E-02
DAV:   7    -0.388133205563E+03    0.32906E-04   -0.87023E-05  7808   0.427E-02    0.368E-02
DAV:   8    -0.388133192167E+03    0.13396E-04   -0.45893E-06  3656   0.295E-02    0.134E-02
DAV:   9    -0.388133172803E+03    0.19364E-04   -0.37705E-06  3536   0.279E-02    0.400E-03
DAV:  10    -0.388133174727E+03   -0.19244E-05   -0.21862E-06  3256   0.331E-02
   1 F= -.38813317E+03 E0= -.38813317E+03  d E =-.290919E-41

The lowest states of the two searches for SiSnHg4Se8, in the potential:
group  atoms  Å³/atom  meV/atom
P1        14    26.14       0.0
P1        14    26.15       0.0
P21       28    26.16       0.0
P21       28    26.15       0.0
P1        28    26.16       0.6
P1        28    26.14       0.7
P1        28    26.13       1.0
P1        14    26.19       1.8
P1        14    26.19       1.8
P-4       14    26.12       1.8
P-4       14    26.13       1.8
C2        14    26.15       3.8

The lowest of them:
P1; a 5.683, b 6.941, c 10.623, α 77.6, β 74.5, γ 65.9
Si 0.752 0.625 0.876
Sn 0.749 0.125 0.374
Hg 0.498 0.248 0.756
Hg 0.250 0.383 0.120
Hg 0.501 0.752 0.244
Hg 0.249 0.867 0.629
Se 0.878 0.727 0.030
Se 0.692 0.310 0.940
Se 0.328 0.438 0.343
Se 0.068 0.555 0.688
Se 0.887 0.229 0.550
Se 0.682 0.775 0.442
Se 0.374 0.908 0.845
Se 0.091 0.059 0.163
Si has 4 Se at 2.28–2.29 Å; Sn has 4 Se at 2.53–2.54 Å; Hg has 4 Se at 2.63–2.67 Å.

The lowest states of the two searches for SiSnHg2Se6, in the potential:
group   atoms  Å³/atom  meV/atom
P21        20    26.95       0.0
Pc         20    27.02       2.3
Pc         20    27.06       3.0
P1         20    26.68       4.0
Cmmm       20    27.91       4.4
P1         20    26.50       4.5
Cmmm       20    28.06       4.7
Cmmm       20    28.06       4.7
P1         10    26.03       5.9
P1         10    26.03       5.9
P-421m     20    28.22       8.5
P42nm      20    28.26       9.8

The lowest of them:
P21; a 6.435, b 6.283, c 13.328, α 90.0, β 90.3, γ 90.0
Si 2a 0.362 0.660 0.672
Sn 2a 0.625 0.657 0.176
Hg 2a 0.276 0.514 0.424
Hg 2a 0.237 0.017 0.084
Se 2a 0.763 0.331 0.466
Se 2a 0.765 0.185 0.815
Se 2a 0.713 0.685 0.679
Se 2a 0.749 0.845 0.019
Se 2a 0.219 0.786 0.817
Se 2a 0.231 0.324 0.663
Si has 4 Se at 2.27–2.29 Å; Sn has 4 Se at 2.52–2.56 Å; Hg has 2 Se at 2.48 Å.

The lowest states of the two searches for SiSnHgSe5, in the potential:
group  atoms  Å³/atom  meV/atom
P-1       32    28.47       0.0
P-1       32    28.75       1.6
P-1       32    29.09       2.2
P1        48    29.14       2.7
P-1       16    29.10       2.8
P-1       16    29.09       2.8
P-1       16    29.24       3.4
P-1       16    29.24       3.4
P1        16    28.01       8.6
P-1       16    28.07       9.1
P1        16    28.09      11.4
Cc        16    29.03      11.9

The lowest of them:
P-1; a 7.253, b 9.697, c 14.608, α 73.2, β 76.2, γ 69.6
Si 2i 0.464 0.253 0.370
Si 2i 0.181 0.263 0.875
Sn 2i 0.073 0.646 0.669
Sn 2i 0.348 0.646 0.165
Hg 2i 0.609 0.988 0.766
Hg 2i 0.894 0.001 0.240
Se 2i 0.428 0.999 0.626
Se 2i 0.771 0.642 0.287
Se 2i 0.652 0.286 0.461
Se 2i 0.849 0.673 0.550
Se 2i 0.217 0.786 0.298
Se 2i 0.722 0.992 0.103
Se 2i 0.490 0.640 0.790
Se 2i 0.366 0.303 0.964
Se 2i 0.131 0.655 0.048
Se 2i 0.940 0.772 0.810
Si has 4 Se at 2.26–2.28 Å; Sn has 4 Se at 2.50–2.56 Å; Hg has 4 Se at 2.65–2.73 Å.

The lowest states of the two searches for Si2SnHgSe7, in the potential:
group  atoms  Å³/atom  meV/atom
P-1       22    27.73       0.0
C2/m      22    27.07       1.7
P-1       22    27.91       2.2
P1        22    27.52       2.5
P1        22    27.42       2.9
Cm        22    27.12       3.2
P-1       22    27.47      19.7
P21       22    26.50      21.4
P1        22    27.57      21.5
P-1       22    26.55      21.8
P-1       22    27.45      22.0
P1        44    27.25      22.8

The lowest of them:
P-1; a 7.162, b 7.349, c 13.840, α 92.9, β 102.7, γ 119.2
Si 2i 0.638 0.142 0.442
Si 2i 0.719 0.867 0.108
Sn 2i 0.492 0.863 0.833
Hg 2i 0.977 0.975 0.353
Se 2i 0.917 0.740 0.201
Se 2i 0.291 0.259 0.048
Se 2i 0.502 0.297 0.333
Se 2i 0.377 0.747 0.135
Se 2i 0.885 0.229 0.146
Se 2i 0.424 0.779 0.410
Se 2i 0.992 0.737 0.529
Si has 4 Se at 2.26–2.30 Å; Sn has 4 Se at 2.51–2.54 Å; Hg has 2 Se at 2.47–2.50 Å.

The lowest states of the two searches for Si3SnHgSe8, in the potential:
group  atoms  Å³/atom  meV/atom
P1        13    25.62       0.0
P1        13    27.28       1.6
P21       26    26.74       8.5
P1        13    26.32      10.4
P1        13    28.61      10.9
P1        13    28.55      11.3
P1        13    28.56      11.3
P1        26    27.28      12.3
P1        26    29.36      14.2
P1        13    27.09      14.8
P1        13    27.04      16.3
P1        52    29.09      16.5

The lowest of them:
P1; a 6.266, b 6.888, c 8.973, α 83.5, β 72.1, γ 64.7
Si 0.850 0.496 0.766
Si 0.226 0.583 0.996
Si 0.149 0.276 0.372
Sn 0.405 0.739 0.551
Hg 0.821 0.067 0.183
Se 0.219 0.565 0.255
Se 0.573 0.340 0.828
Se 0.182 0.918 0.938
Se 0.901 0.505 0.007
Se 0.767 0.299 0.414
Se 0.446 0.960 0.256
Se 0.216 0.249 0.613
Se 0.752 0.799 0.633
Si has 4 Se at 2.22–2.32 Å; Sn has 3 Se at 2.70–3.02 Å; Hg has 3 Se at 2.54–2.63 Å.

The lowest states of the two searches for Si2SnHgSe6, in the potential:
group  atoms  Å³/atom  meV/atom
P-1       20    26.86       0.0
P-1       20    26.85       0.0
P-1       20    26.61       1.8
P21       20    26.64       5.3
P1        20    26.42       5.8
Cc        20    27.39      13.4
P1        10    27.37      13.7
P1        20    26.47      15.9
P1        10    27.73      16.1
P1        20    26.40      18.2
P1        20    26.41      18.2
P-1       20    26.29      18.9

The lowest of them:
P-1; a 6.962, b 7.391, c 11.046, α 85.7, β 81.2, γ 73.1
Si 2i 0.056 0.691 0.714
Si 2i 0.532 0.703 0.787
Sn 2i 0.218 0.147 0.957
Hg 2i 0.231 0.024 0.537
Se 2i 0.056 0.036 0.187
Se 2i 0.854 0.499 0.785
Se 2i 0.624 0.503 0.268
Se 2i 0.097 0.721 0.506
Se 2i 0.576 0.225 0.014
Se 2i 0.504 0.011 0.316
Si has 4 Se at 2.24–2.31 Å; Sn has 3 Se at 2.73–2.89 Å; Hg has 4 Se at 2.58–2.84 Å.

The lowest states of the two searches for Si2SnSe5, in the potential:
group  atoms  Å³/atom  meV/atom
P-1       16    26.57       0.0
P-1       16    28.08      13.2
P-1       16    29.24      15.8
P-1       16    26.66      23.0
P-1       16    26.65      23.0
P-1       16    26.27      29.2
P1        16    27.93      35.6
P1        16    28.23      36.2
Pc        16    26.91      39.0
Cc        16    29.05      39.0
Pm         8    26.49      40.1
Pc        16    26.70      40.3

The lowest of them:
P-1; a 6.833, b 7.106, c 9.146, α 102.2, β 97.8, γ 96.7
Si 2i 0.903 0.809 0.513
Si 2i 0.733 0.364 0.223
Sn 2i 0.333 0.192 0.938
Se 2i 0.935 0.640 0.698
Se 2i 0.167 0.884 0.399
Se 2i 0.276 0.633 0.024
Se 2i 0.501 0.120 0.233
Se 2i 0.624 0.642 0.350
Si has 4 Se at 2.23–2.33 Å; Sn has 5 Se at 2.75–3.15 Å.

The lowest states of the two searches for Si2SnSe6, in the potential:
group  atoms  Å³/atom  meV/atom
C2        18    27.41       0.0
Fdd2      18    28.43       3.9
I-4       18    26.57       4.6
I-4       18    26.56       4.6
Ibam      18    26.70       4.7
C2        18    26.66       5.0
C2        18    26.57       5.0
C2        18    26.56       5.0
P1        18    26.63       5.2
P1        18    26.64       5.2
P1        18    26.60       5.8
C2        18    26.58       7.0

The lowest of them:
C2; a 8.204, b 9.733, c 12.976, α 90.0, β 107.8, γ 90.0
Si 4c 0.841 0.025 0.674
Si 2b 0.500 0.522 0.500
Si 2a 0.500 0.017 0.000
Sn 4c 0.336 0.272 0.164
Se 4c 0.569 0.646 0.656
Se 4c 0.437 0.899 0.842
Se 4c 0.897 0.906 0.831
Se 4c 0.258 0.137 0.989
Se 4c 0.405 0.141 0.341
Se 4c 0.775 0.899 0.519
Si has 4 Se at 2.26–2.28 Å; Sn has 4 Se at 2.53–2.54 Å.
